# The study of a defect for S1: K2CrPdO5

Its self-consistent runs, the preliminary ones and those for corrections included. Energies and band edges depend on the cutoff and k-points, and different programs and functionals share no zero. A gap that is reported also takes in k-points off these meshes
| Program | Functional | Cutoff (eV) | Cell | Å³/atom | k-points | Energy (eV) | Band edges on its mesh (eV) | Pressure (GPa) | Largest force (eV/Å) |
| --- | --- | --- | --- | --- | --- | --- | --- | --- | --- |
| Our DFT code | r2scan+rvv10 | 500 | K8Pd4Cr4O20 | 16.763 | 8 | −65172.62769 | 5.9075 6.6733 | −0.106 | 0.0559 |
| Our DFT code | r2scan+rvv10 | 500 | K8Pd4Cr4O20 | 16.723 | 14 | −65172.62905 | 5.9202 6.6904 | 0.003 | 0.0065 |
| Our DFT code | r2scan+rvv10 | 500 | K8Pd4Cr4O20 | 16.723 | 36 | −65172.62903 | 5.9202 6.6792 | 0.003 | 0.0065 |
| Our DFT code | r2scan+rvv10 | 500 | K8Pd4Cr4O20 | 16.723 | 25 | −65172.62908 | 5.9202 6.6779 | 0.003 | 0.0065 |
| Our DFT code | r2scan (the frozen core as stored) | 500 | K8Pd4Cr4O20 | 16.723 | 8 | −65194.71760 | 5.9429 6.7193 | 0.879 | 0.0501 |
| Our DFT code | r2scan (the frozen core as stored) | 500 | K8Pd4Cr4O20 | 16.723 | 25 | −65194.71774 | 5.9429 6.6970 | 0.879 | 0.0501 |
| Our DFT code | r2scan (the frozen core as stored) | 500 | K8Pd4Cr4O20 | 16.723 | 25 | −65194.71774 | 5.9429 6.6970 |  |  |
| Our DFT code | hse06 (the frozen core as stored) | 500 | K8Pd4Cr4O20 | 16.723 | 6 | −65063.63794 | 5.1967 7.1998 |  |  |
| Our DFT code | r2scan (the frozen core as stored) | 500 | K8Pd4Cr4O20 | 16.723 | 16 | −65194.71755 | 5.9429 6.7014 | 0.879 | 0.0501 |
| VASP | r2scan | 420 | K8Pd4Cr4O20 | 16.723 | 16 | −381.24077 |  | 0.005 | 0.1310 |
| VASP | r2scan+rvv10 | 420 | K8Pd4Cr4O20 | 16.723 | 16 | −372.26492 |  | −0.849 | 0.1743 |
| Our DFT code | r2scan | 500 | K8Pd4Cr4O20 | 16.723 | 8 | −65194.70472 | 5.9462 6.7232 | 0.906 | 0.0446 |
| Our DFT code | r2scan | 500 | K8Pd4Cr4O20 | 16.723 | 25 | −65194.70486 | 5.9462 6.7008 | 0.906 | 0.0446 |
| Our DFT code | r2scan | 500 | K8Pd4Cr4O20 | 16.723 | 14 | −65194.70483 | 5.9462 6.7126 |  |  |
| Our DFT code | r2scan | 500 | K8Pd4Cr4O20 | 16.723 | 25 | −65194.70486 | 5.9462 6.7008 |  |  |
| VASP | r2scan+rvv10 (spin) | 420 | Cr2 | 12.979 | 85 | −29.51491 |  | −3.070 | 0.0000 |
| VASP | r2scan+rvv10 | 420 | K1 | 76.265 | 35 | −5.71510 |  | −0.081 | 0.0000 |
| VASP | r2scan+rvv10 | 420 | Pd1 | 14.912 | 120 | −22.68093 |  | −1.784 | 0.0000 |
| Our DFT code | r2scan+rvv10 (spin) | 500 | Pd2O2 | 12.539 | 30 | −15101.90648 |  | −2.294 | 0.0000 |
| Our DFT code | r2scan+rvv10 | 500 | Pd2O2 | 12.362 | 40 | −15101.91019 |  | −0.009 | 0.0000 |
| Our DFT code | r2scan+rvv10 (spin) | 420 | Pd2O2 | 12.362 | 50 | −15101.88499 |  | 0.132 | 0.0000 |
| Our DFT code | r2scan+rvv10 | 420 | Pd2O2 | 12.362 | 50 | −15101.88499 |  | 0.132 | 0.0000 |
| Our DFT code | r2scan+rvv10 (spin) | 420 | Pd2O2 | 12.362 | 82 | −15101.88499 |  | 0.133 | 0.0000 |
| Our DFT code | r2scan+rvv10 (spin) | 420 | Pd4O4 | 12.362 | 27 | −30203.77438 |  | 0.105 | 0.0000 |
| Our DFT code | r2scan+rvv10 | 420 | Pd2O2 | 12.362 | 54 | −15101.88719 |  | 0.107 | 0.0000 |
| Our DFT code | r2scan+rvv10 | 500 | Pd2O2 | 12.362 | 369 | −15101.90993 |  | 0.037 | 0.0000 |
| Our DFT code | r2scan+rvv10 (spin) | 420 | Pd2O2 | 12.362 | 50 | −15101.50758 |  | 3.606 | 0.0000 |
| Our DFT code | r2scan+rvv10 (spin) | 500 | K8Cr4O16 | 16.925 | 10 | −34972.57860 | 2.7994 6.0629 | −2.329 | 0.3245 |
| Our DFT code | r2scan+rvv10 | 500 | K8Cr4O16 | 16.037 | 8 | −34972.76101 | 3.2769 6.5968 | −0.034 | 0.0124 |
| Our DFT code | r2scan+rvv10 | 500 | K8Cr4O16 | 16.037 | 24 | −34972.76086 | 3.2769 6.5969 | −0.033 | 0.0125 |
| Our DFT code | r2scan+rvv10 (spin) | 500 | O6Pd4 | 11.331 | 24 | −31335.71138 |  | −1.699 | 0.1045 |
| Our DFT code | r2scan+rvv10 (spin) | 500 | O6Pd4 | 11.253 | 33 | −31335.72270 |  | −0.109 | 0.0100 |
| Our DFT code | r2scan+rvv10 | 420 | O6Pd4 | 11.253 | 36 | −31335.65171 |  | −0.179 | 0.0390 |
| Our DFT code | r2scan+rvv10 (spin) | 420 | O6Pd4 | 11.253 | 36 | −31335.66029 |  | −0.114 | 0.0127 |
| Our DFT code | r2scan+rvv10 (spin) | 420 | O6Pd4 | 11.253 | 36 | −31335.66029 |  | −0.114 | 0.0128 |
| Our DFT code | r2scan+rvv10 (spin) | 420 | O6Pd4 | 11.253 | 48 | −31335.66029 |  | −0.114 | 0.0128 |
| Our DFT code | r2scan+rvv10 (spin) | 420 | O6Pd4 | 11.253 | 36 | −31335.66029 |  | −0.115 | 0.0128 |
| Our DFT code | r2scan+rvv10 (spin) | 420 | O12Pd8 | 11.253 | 24 | −62671.33247 |  | −0.120 | 0.0089 |
| Our DFT code | r2scan+rvv10 (spin) | 420 | O6Pd4 | 11.253 | 42 | −31335.66623 |  | −0.120 | 0.0089 |
| Our DFT code | r2scan+rvv10 (spin) | 500 | O6Pd4 | 11.253 | 144 | −31335.72605 |  | −0.125 | 0.0076 |
| Our DFT code | r2scan+rvv10 (spin) | 500 | K4Cr4O14 | 16.791 | 10 | −27658.53516 | 1.8533 4.8238 | −2.756 | 0.4415 |
| Our DFT code | r2scan+rvv10 | 500 | K4Cr4O14 | 15.520 | 8 | −27658.74474 | 2.5680 5.5964 | 0.008 | 0.0183 |
| Our DFT code | r2scan+rvv10 | 500 | K4Cr4O14 | 15.520 | 37 | −27658.74481 | 2.5824 5.5964 | 0.008 | 0.0183 |
| Our DFT code | r2scan+rvv10 (spin) | 500 | K2Pd3O4 | 14.009 | 19 | −26307.12375 | 11.4990 11.8644 | −1.763 | 0.1399 |
| Our DFT code | r2scan+rvv10 | 500 | K2Pd3O4 | 13.650 | 19 | −26307.16006 | 11.8695 12.2725 | −0.038 | 0.0238 |
| Our DFT code | r2scan+rvv10 | 500 | K2Pd3O4 | 13.650 | 66 | −26307.16062 | 11.8707 12.2726 | −0.037 | 0.0252 |

Its other runs
| Program | Run | Functional | Cutoff or basis | Atoms | k-mesh | Charge | Energy (eV) | Levels round the gap (eV) |
| --- | --- | --- | --- | --- | --- | --- | --- | --- |
| VASP | supercell | pbesol | 300 eV | 72 | one point |  | −463.38769 | 1.060 1.291 1.784 1.794 |
| VASP | supercell | pbesol | 300 eV | 71 | one point | -1 | −458.47414 | 0.918 1.121 1.679 1.742 |
| VASP | supercell | pbesol | 300 eV | 71 | one point | -1 | −458.48778 | 0.928 1.136 1.677 1.703 |
| VASP | supercell | pbesol | 300 eV | 71 | one point | -1 | −458.09945 | 0.943 1.156 1.688 1.724 |
| VASP | supercell | pbesol | 300 eV | 71 | one point | +1 | −459.78374 | 0.140 0.365 0.396 1.615 |
| VASP | supercell | pbesol | 300 eV | 71 | one point | +1 | −459.78452 | 0.137 0.361 0.392 1.612 |
| VASP | supercell | pbesol | 300 eV | 71 | one point | +1 | −456.86633 | 0.573 0.648 0.683 1.542 |
| VASP | supercell | pbesol | 300 eV | 71 | one point |  | −459.32290 | 0.439 0.542 1.661 1.714; 0.334 0.608 0.632 1.669 |
| VASP | supercell | pbesol | 300 eV | 71 | one point |  | −459.32001 | 0.439 0.545 1.659 1.711; 0.338 0.609 0.634 1.666 |
| VASP | supercell | r2scan+rvv10 | 420 eV | 72 | one point |  | −744.49481 | 0.617 0.856 1.655 1.658 |
| VASP | supercell | r2scan+rvv10 | 420 eV | 71 | one point | -1 | −734.74903 | 0.460 0.671 1.538 1.583 |
| VASP | supercell distorted for a carrier | pbesol | 300 eV | 71 | one point | -1 | −458.40104 | 0.983 1.224 1.694 1.750 |
| VASP | supercell distorted for a carrier | pbesol | 300 eV | 71 | one point | -1 | −458.38913 | 0.984 1.233 1.693 1.760 |
| VASP | supercell distorted for a carrier | pbesol | 300 eV | 71 | one point | -1 | −458.39700 | 0.981 1.218 1.706 1.739 |
| VASP | supercell distorted for a carrier | pbesol | 300 eV | 71 | one point | -1 | −458.39547 | 0.972 1.215 1.702 1.748 |
| VASP | supercell distorted for a carrier | pbesol | 300 eV | 71 | one point | -1 | −458.02743 | 0.959 1.202 1.683 1.749 |
| VASP | supercell | pbesol | 300 eV | 72 | one point |  | −463.38101 | 1.061 1.293 1.785 1.796 |
